# Phonons of BeCl2 in DFT: Be6Si2SeCl24

Calculated with VASP (r²SCAN+rVV10) and phonopy.

## The displacements

| Run | Atom | Displacement (Å) | Energy above the undisplaced cell (meV) | Restoring force over displacement (eV/Å²) | Electronic steps |
| --- | --- | --- | --- | --- | --- |
| 1 | Be 1 | −0.0200 0.0000 0.0000 | 1.89 | 8.977 | 9 |
| 2 | Be 1 | 0.0000 0.0200 0.0000 | 1.84 | 9.247 | 9 |
| 3 | Be 1 | 0.0090 −0.0090 −0.0155 | 1.66 | 8.371 | 9 |
| 4 | Cl 17 | 0.0090 −0.0090 −0.0155 | 0.68 | 3.414 | 9 |
| 5 | Cl 17 | 0.0000 0.0200 0.0000 | 1.46 | 7.200 | 9 |
| 6 | Cl 19 | 0.0090 −0.0090 −0.0155 | 1.20 | 6.021 | 9 |
| 7 | Cl 19 | −0.0200 0.0000 0.0000 | 1.06 | 5.156 | 9 |
| 8 | Cl 20 | −0.0200 0.0000 0.0000 | 1.47 | 8.468 | 9 |
| 9 | Cl 20 | 0.0000 0.0200 0.0000 | 1.28 | 6.426 | 9 |
| 10 | Cl 20 | 0.0090 −0.0090 −0.0155 | 0.84 | 3.674 | 9 |
| 11 | Be 1 | 0.0200 0.0000 0.0000 | 1.75 | 8.988 | 9 |
| 12 | Be 1 | 0.0000 −0.0200 0.0000 | 1.89 | 9.201 | 9 |
| 13 | Be 1 | −0.0090 0.0090 0.0155 | 1.84 | 8.921 | 9 |
| 14 | Cl 17 | −0.0090 0.0090 0.0155 | 0.72 | 3.380 | 9 |
| 15 | Cl 19 | −0.0090 0.0090 0.0155 | 1.24 | 5.961 | 9 |
| 16 | Cl 20 | 0.0200 0.0000 0.0000 | 1.91 | 8.240 | 9 |
| 17 | Cl 20 | 0.0000 −0.0200 0.0000 | 1.35 | 6.492 | 9 |
| 18 | Cl 20 | −0.0090 0.0090 0.0155 | 0.68 | 3.688 | 9 |
| 19 | Cl 17 | 0.0000 −0.0200 0.0000 | 1.46 | 7.207 | 9 |
| 20 | Cl 19 | 0.0200 0.0000 0.0000 | 1.05 | 5.152 | 9 |

## The run that the report quotes

```
DAV:   3    -0.334218860150E+03    0.58962E-02   -0.48879E-02   400   0.542E-01    0.619E-01
DAV:   4    -0.334220028277E+03   -0.11681E-02   -0.34090E-03   432   0.158E-01    0.127E-01
DAV:   5    -0.334219902422E+03    0.12586E-03   -0.71194E-04   416   0.541E-02    0.508E-02
DAV:   6    -0.334219916730E+03   -0.14308E-04   -0.52329E-05   416   0.180E-02    0.254E-02
DAV:   7    -0.334219914889E+03    0.18411E-05   -0.11710E-05   400   0.107E-02    0.118E-02
DAV:   8    -0.334219917528E+03   -0.26399E-05   -0.16869E-06   288   0.359E-03    0.712E-03
DAV:   9    -0.334219918880E+03   -0.13511E-05   -0.75144E-07   248   0.226E-03
   1 F= -.33421992E+03 E0= -.33421992E+03  d E =-.730922E-23
```

```
  FREE ENERGIE OF THE ION-ELECTRON SYSTEM (eV)
  ---------------------------------------------------
  free  energy   TOTEN  =      -334.21991888 eV

  energy  without entropy=     -334.21991888  energy(sigma->0) =     -334.21991888
 POSITION                                       TOTAL-FORCE (eV/Angst)
 -----------------------------------------------------------------------------------
     -3.92415      1.00015     -5.67771        -0.001014     -0.183386      0.003834
     -6.53828     -0.98015     -5.67771         0.011411      0.005238     -0.010108
     -4.25106     -1.30706     -3.37254         0.014579      0.007075     -0.014368
     -0.98015      1.30706     -1.15258        -0.000336      0.001657     -0.002406
     -6.21137      3.92415     -1.15258         0.000138     -0.001638      0.000312
     -1.30706      0.98015     -7.89766         0.006852     -0.014863     -0.005537
      1.30706     -0.98015     -7.89766         0.006778     -0.001684      0.002484
     -1.30706      6.21137     -5.67771        -0.003515      0.005482     -0.003372
      3.92415      4.25106     -7.89766        -0.004433     -0.000564     -0.000058
     -4.25106      6.53828     -1.15258         0.007368      0.003463     -0.004009
     -6.21137      1.30706     -3.37254        -0.014661     -0.017291      0.012944
      1.30706      4.25106     -5.67771         0.003524     -0.000145     -0.001995
     -9.48228      9.15537     -1.15258         0.000421     -0.002107     -0.004257
     -3.92415     -4.25106     -7.89766         0.004961      0.004718      0.002281
     -0.98015      3.92415     -3.37254        -0.000528     -0.002765      0.004392
      0.98015      6.53828     -3.37254         0.000316      0.004397      0.001492
     -3.16021      7.84682     -2.26256         0.001404     -0.004155      0.005135
     -2.07101      2.61561     -2.26256        -0.003961      0.001310     -0.000008
     -0.00001      5.23122     -2.16255        -0.000136     -0.000717     -0.002517
     -2.88838      5.54308     -0.01235        -0.013948      0.001855     -0.002644
     -4.91935      2.34283     -4.53748        -0.019082      0.057417      0.024357
      0.00001     -0.00001     -2.36258         0.000773     -0.000413      0.002143
     -7.57404      4.91935     -0.01235         0.011054      0.001377     -0.000684
     -8.11959     10.15056     -0.01235        -0.011372     -0.001290     -0.001861
     -2.61561      2.07101     -6.78768         0.025907      0.058784     -0.022784
     -5.23122      5.23122     -6.68767        -0.000482     -0.000960      0.000128
     -2.88839     -0.31187     -4.51277        -0.047072      0.041362     -0.023541
     -2.34284      4.91935     -4.51277         0.010486     -0.001942      0.002883
     -8.39142      7.84682     -2.26256         0.003497     -0.000151      0.000989
     -5.23121     -0.00000     -6.88770         0.019916      0.027478      0.028864
     -2.61561     -3.16021     -6.78768        -0.000366      0.001595     -0.000810
      4.91934      2.88839     -9.03789        -0.000445      0.010907      0.003269
     -5.23121      5.23121     -2.36258        -0.001284     -0.001111      0.000319
     -0.31187      7.57404     -4.53748        -0.000642     -0.013573     -0.001886
     -4.91935     -2.88838     -9.03789         0.001308     -0.012599      0.002292
     -7.57405      0.31187     -4.51277         0.012209      0.007301      0.006820
     -0.31187      2.34284     -9.03789        -0.005835     -0.011090      0.006707
      2.61561     -2.07101     -6.78768        -0.003712     -0.004434     -0.001947
     -7.30222      2.61561     -2.26256        -0.000101     -0.001159     -0.003980
      0.31187      2.88838     -4.53748         0.001163      0.010904     -0.002637
     -2.34283      0.31187     -0.01235         0.011342      0.001005     -0.001575
     -5.54308     -2.34284     -4.53748        -0.003754      0.008537     -0.000707
      0.00000      5.23121     -6.88770         0.000284     -0.000821      0.002067
      2.34283      5.54308     -4.51277        -0.011721      0.000479      0.001551
      0.31187     -2.34283     -9.03789         0.000294      0.011008      0.001267
     -5.23122      0.00001     -2.16255        -0.004388      0.006902     -0.001478
      2.61561      3.16021     -6.78768         0.000156     -0.004162     -0.000228
     -0.00001      0.00001     -6.68767        -0.003353      0.002769     -0.001134
 -----------------------------------------------------------------------------------
    total drift:                                0.000178      0.000081      0.000032
```

## Frequencies at the wave vectors that the supercell holds, in THz

Further known sources of error: the phonons' missing dipole–dipole term.
